# Searches of neighbouring compositions: CeCr2AgO8

DFT here is VASP in r²SCAN+rVV10. “The potential” is a learned interatomic potential.

CeCr3Ag2O12, as DFT relaxed it:
P-1; a 6.744, b 7.137, c 9.853, α 68.9, β 82.2, γ 89.6
Ce 2i 0.413 0.217 0.326
Cr 2i 0.428 0.709 0.339
Cr 2i 0.252 0.626 0.004
Cr 2i 0.081 0.037 0.665
Ag 2i 0.246 0.123 0.998
Ag 2i 0.078 0.536 0.669
O 2i 0.654 0.690 0.268
O 2i 0.711 0.340 0.177
O 2i 0.021 0.643 0.067
O 2i 0.932 0.997 0.164
O 2i 0.071 0.140 0.349
O 2i 0.321 0.394 0.099
O 2i 0.614 0.201 0.975
O 2i 0.365 0.944 0.253
O 2i 0.316 0.013 0.583
O 2i 0.412 0.676 0.515
O 2i 0.714 0.473 0.675
O 2i 0.987 0.739 0.420
Ce has 8 O at 2.29–2.48 Å; Cr has 4 O at 1.61–1.72 Å; Ag has 8 O at 2.41–2.61 Å.

The relaxation of CeCr3Ag2O12 on the coarser k-mesh, printed by the script:
step   energy/eV  volume/Å³  force/(eV/Å)  pressure/GPa  cycles
   1   -441.2298    446.527        0.8163        -1.563       5
   2   -441.2298    446.527        0.8182        -1.581      14
   3  -441.27085    437.641        0.8242         0.004      13
   4  -441.40319    437.565        0.1446         0.096      17
   5  -441.41292    438.702        0.1329         0.091      14
   6  -441.42143    438.708        0.0449         0.014      13
   7  -441.42101    438.677        0.0382        -0.268      16
   8  -441.42157    437.972        0.0157        -0.031      15

VASP's OSZICAR for CeCr3Ag2O12, on the final 4×4×3 k-mesh:
       N       E                     dE             d eps       ncg     rms          rms(c)
DAV:   1    -0.476949942216E+03   -0.47695E+03   -0.66034E+01 18918   0.381E+01    0.153E+02
DAV:   2    -0.599898857717E+03   -0.12295E+03   -0.25127E+03 15606   0.580E+02    0.733E+01
DAV:   3    -0.556455050304E+03    0.43444E+02   -0.42277E+02 19962   0.164E+02    0.297E+02
DAV:   4    -0.552366264961E+03    0.40888E+01   -0.44249E+01 20961   0.474E+01    0.162E+02
DAV:   5    -0.523969962555E+03    0.28396E+02   -0.76224E+00 19899   0.422E+01    0.127E+02
DAV:   6    -0.493184767885E+03    0.30785E+02   -0.14922E+01 20124   0.346E+01    0.630E+01
DAV:   7    -0.468172190662E+03    0.25013E+02   -0.15062E+01 19935   0.247E+01    0.273E+01
DAV:   8    -0.457211229628E+03    0.10961E+02   -0.65341E+00 21015   0.191E+01    0.459E+01
DAV:   9    -0.453371092076E+03    0.38401E+01   -0.18787E+00 20943   0.851E+00    0.440E+01
DAV:  10    -0.449985350294E+03    0.33857E+01   -0.10715E+00 20736   0.537E+00    0.386E+01
DAV:  11    -0.446260497039E+03    0.37249E+01   -0.14208E+00 19728   0.808E+00    0.314E+01
DAV:  12    -0.445616797391E+03    0.64370E+00   -0.69303E-01 20547   0.496E+00    0.252E+01
DAV:  13    -0.445215892472E+03    0.40090E+00   -0.11405E-01 20583   0.264E+00    0.236E+01
DAV:  14    -0.442427210509E+03    0.27887E+01   -0.12670E+00 19566   0.876E+00    0.126E+01
DAV:  15    -0.441722580909E+03    0.70463E+00   -0.94263E-01 19044   0.608E+00    0.478E+00
DAV:  16    -0.441964889387E+03   -0.24231E+00   -0.35778E-01 18657   0.440E+00    0.533E+00
DAV:  17    -0.442236115434E+03   -0.27123E+00   -0.68506E-02 18882   0.180E+00    0.503E+00
DAV:  18    -0.441516107174E+03    0.72001E+00   -0.30573E-01 17001   0.613E+00    0.583E+00
DAV:  19    -0.441493717842E+03    0.22389E-01   -0.31844E-01 20790   0.221E+00    0.131E+01
DAV:  20    -0.441523952310E+03   -0.30234E-01   -0.56883E-02 17595   0.211E+00    0.125E+01
DAV:  21    -0.441480676510E+03    0.43276E-01   -0.29316E-02 19989   0.178E+00    0.107E+01
DAV:  22    -0.441640985292E+03   -0.16031E+00   -0.36804E-01 18504   0.496E+00    0.150E+01
DAV:  23    -0.441657362534E+03   -0.16377E-01   -0.14346E-01 20718   0.169E+00    0.190E+01
DAV:  24    -0.441582624450E+03    0.74738E-01   -0.19095E-02 18171   0.885E-01    0.185E+01
DAV:  25    -0.441516049132E+03    0.66575E-01   -0.15557E-02 18873   0.705E-01    0.166E+01
DAV:  26    -0.441440274153E+03    0.75775E-01   -0.37954E-02 17127   0.129E+00    0.134E+01
DAV:  27    -0.441433971652E+03    0.63025E-02   -0.80928E-02 18252   0.190E+00    0.819E+00
DAV:  28    -0.441437828316E+03   -0.38567E-02   -0.28581E-02 19530   0.924E-01    0.598E+00
DAV:  29    -0.441439660797E+03   -0.18325E-02   -0.27780E-03 18720   0.315E-01    0.551E+00
DAV:  30    -0.441435068338E+03    0.45925E-02   -0.70178E-04 15021   0.287E-01    0.541E+00
DAV:  31    -0.441440412039E+03   -0.53437E-02   -0.30933E-03 18639   0.534E-01    0.287E+00
DAV:  32    -0.441429913298E+03    0.10499E-01   -0.25940E-03 17622   0.491E-01    0.258E+00
DAV:  33    -0.441423544625E+03    0.63687E-02   -0.33081E-03 16911   0.421E-01    0.273E+00
DAV:  34    -0.441428587259E+03   -0.50426E-02   -0.21153E-03 14895   0.411E-01    0.197E+00
DAV:  35    -0.441424836330E+03    0.37509E-02   -0.20812E-03 18765   0.379E-01    0.108E+00
DAV:  36    -0.441423264742E+03    0.15716E-02   -0.98641E-04 17478   0.245E-01    0.805E-01
DAV:  37    -0.441424076486E+03   -0.81174E-03   -0.54494E-04 15453   0.159E-01    0.923E-01
DAV:  38    -0.441422276705E+03    0.17998E-02   -0.43039E-04 13761   0.212E-01    0.773E-01
DAV:  39    -0.441421685010E+03    0.59170E-03   -0.66221E-04 18882   0.138E-01    0.549E-01
DAV:  40    -0.441421632423E+03    0.52587E-04   -0.16491E-04 17433   0.926E-02    0.369E-01
DAV:  41    -0.441421584262E+03    0.48160E-04   -0.49238E-04 13338   0.181E-01    0.300E-01
DAV:  42    -0.441421477679E+03    0.10658E-03   -0.15659E-04 12861   0.127E-01    0.227E-01
DAV:  43    -0.441421481244E+03   -0.35650E-05   -0.41145E-05 11169   0.377E-02
   1 F= -.44142148E+03 E0= -.44142148E+03  d E =-.943358E-57

CeCr5AgO16, as DFT relaxed it:
P2; a 6.998, b 5.506, c 7.996, α 90.0, β 92.4, γ 90.0
Ce 1a 0.000 0.912 0.000
Cr 1d 0.500 0.514 0.500
Cr 2e 0.289 0.017 0.639
Cr 2e 0.258 0.479 0.134
Ag 1b 0.000 0.525 0.500
O 2e 0.461 0.014 0.768
O 2e 0.221 0.199 0.065
O 2e 0.727 0.667 0.023
O 2e 0.300 0.760 0.523
O 2e 0.447 0.502 0.262
O 2e 0.299 0.269 0.519
O 2e 0.084 0.025 0.737
O 2e 0.066 0.577 0.222
Ce has 8 O at 2.26–2.59 Å; Cr has 4 or 6 O at 1.56–1.97 Å, not counting any longer bonds; Ag has 6 O at 2.30–2.52 Å.

The relaxation of CeCr5AgO16 on the coarser k-mesh, printed by the script:
step   energy/eV  volume/Å³  force/(eV/Å)  pressure/GPa  cycles
   1  -270.12934    310.611        0.6827        -1.746      97
   2  -270.13251    304.434        0.6694        -0.954      13
   3   -270.2075    306.713        0.0722         0.242      15
   4  -270.20932    308.257        0.0578         0.023      13
   5   -270.2116    307.835        0.0134         0.017      13

VASP's OSZICAR for CeCr5AgO16, on the final 4×4×3 k-mesh:
       N       E                     dE             d eps       ncg     rms          rms(c)
DAV:   1    -0.270211923289E+03   -0.27021E+03   -0.11222E-04 15888   0.820E-02    0.215E-02
DAV:   2    -0.270211922896E+03    0.39209E-06   -0.11830E-05 11192   0.487E-02    0.178E-02
DAV:   3    -0.270211921654E+03    0.12425E-05   -0.45444E-06  8768   0.307E-02    0.120E-02
DAV:   4    -0.270211921721E+03   -0.67255E-07   -0.33689E-06  8576   0.278E-02    0.854E-03
DAV:   5    -0.270211921752E+03   -0.31068E-07   -0.24733E-06  7768   0.206E-02
   1 F= -.27021192E+03 E0= -.27021192E+03  d E =-.289626E-16  mag=     3.0000

CeCr4Ag4O16, as DFT relaxed it:
P1; a 5.898, b 6.651, c 9.012, α 108.8, β 102.0, γ 93.6
Ce 0.990 0.358 0.815
Cr 0.511 0.382 0.020
Cr 0.894 0.913 0.985
Cr 0.379 0.279 0.536
Cr 0.766 0.811 0.492
Ag 0.397 0.957 0.148
Ag 0.304 0.817 0.715
Ag 0.879 0.241 0.365
Ag 0.187 0.641 0.289
O 0.362 0.187 0.857
O 0.313 0.552 0.056
O 0.977 0.156 0.985
O 0.012 0.910 0.166
O 0.592 0.294 0.167
O 0.609 0.869 0.947
O 0.741 0.490 0.981
O 0.998 0.729 0.849
O 0.238 0.436 0.666
O 0.936 0.625 0.441
O 0.293 0.034 0.509
O 0.681 0.907 0.347
O 0.672 0.335 0.607
O 0.538 0.710 0.532
O 0.292 0.309 0.362
O 0.917 0.015 0.657
Ce has 8 O at 2.22–2.55 Å; Cr has 4 O at 1.60–1.70 Å; Ag has 6 or 7 O at 2.23–2.75 Å.

The relaxation of CeCr4Ag4O16 on the coarser k-mesh, printed by the script:
step   energy/eV  volume/Å³  force/(eV/Å)  pressure/GPa  cycles
   1  -305.62929    331.811        0.6711        -1.643      12
   2  -305.65745    325.215        0.6781         -0.62      13
   3  -305.74133    323.513          0.35        -0.071      16
   4  -305.73763    324.383        0.2656         0.253      15
   5   -305.7617     325.08        0.1639         0.011      14
   6  -305.76162    324.425        0.3412         -0.25      15
   7  -305.76853     324.21        0.0505         0.095      14
   8  -305.76047    323.619        0.1372        -0.037      14
   9  -305.76971    324.214        0.0685        -0.089      14
  10  -305.76944    323.921        0.0179         0.058      15

VASP's OSZICAR for CeCr4Ag4O16, on the final 4×4×3 k-mesh:
       N       E                     dE             d eps       ncg     rms          rms(c)
DAV:   1    -0.306193662183E+03   -0.30619E+03   -0.50914E+00 14064   0.278E+01    0.823E+00
DAV:   2    -0.305846123875E+03    0.34754E+00   -0.10166E+00 14760   0.260E+01    0.676E+00
DAV:   3    -0.305773087383E+03    0.73036E-01   -0.13582E-01 14864   0.866E+00    0.370E+00
DAV:   4    -0.305772159857E+03    0.92753E-03   -0.43774E-02 15232   0.193E+00    0.139E+00
DAV:   5    -0.305771904508E+03    0.25535E-03   -0.75417E-03 13952   0.110E+00    0.459E-01
DAV:   6    -0.305770998339E+03    0.90617E-03   -0.26666E-03 14480   0.641E-01    0.293E-01
DAV:   7    -0.305770812125E+03    0.18621E-03   -0.15100E-03 14408   0.300E-01    0.219E-01
DAV:   8    -0.305770850283E+03   -0.38158E-04   -0.39798E-04 13288   0.168E-01    0.120E-01
DAV:   9    -0.305770836232E+03    0.14051E-04   -0.16449E-04 12184   0.107E-01    0.562E-02
DAV:  10    -0.305770829462E+03    0.67702E-05   -0.33228E-05  7840   0.831E-02
   1 F= -.30577083E+03 E0= -.30577083E+03  d E =-.255547E-14

O, as DFT relaxed it:
C2/m; a 5.628, b 3.272, c 4.215, α 90.0, β 121.6, γ 90.0
O 4i 0.521 0.500 0.156
O–O contacts of 1.21 Å.

The relaxation of O on the coarser k-mesh, printed by the script:
step  energy/eV  volume/Å³  force/(eV/Å)  pressure/GPa  cycles
   1    -11.602     37.096        1.6861          -3.3      19
   2   -11.6032     36.359        1.6812        -3.323      12
   3   -11.6108     32.084        1.4125         -2.62      13
   4  -11.61164     31.813        1.3278         3.004      12
   5  -11.62405     36.474        0.3525        -0.935      14
   6  -11.62739     34.811        0.1658        -0.515      12
   7  -11.62689     31.366        0.0635          0.44      13
   8  -11.63092     33.064        0.2554        -0.515      13
   9  -11.63252     32.194          0.31        -0.506      11
  10  -11.63317      32.34        0.2846         0.635      12
  11  -11.63546     32.888        0.1296        -0.302      12
  12  -11.63578     32.996        0.1049        -0.259      11
  13  -11.63597     33.188        0.0408        -0.013      12
  14  -11.63599     33.132        0.0681        -0.212      12
  15  -11.63602     33.067        0.0033        -0.077      12

VASP's OSZICAR for O, on the final 13×12×9 k-mesh:
       N       E                     dE             d eps       ncg     rms          rms(c)
DAV:   1     0.924235187546E+02    0.92424E+02   -0.59968E+03 53452   0.733E+02
DAV:   2    -0.907791549631E+01   -0.10150E+03   -0.86574E+02 66642   0.289E+02
DAV:   3    -0.157691580353E+02   -0.66912E+01   -0.65895E+01 77135   0.691E+01
DAV:   4    -0.158821616989E+02   -0.11300E+00   -0.11291E+00 70098   0.115E+01
DAV:   5    -0.158847937027E+02   -0.26320E-02   -0.26316E-02 74327   0.192E+00
DAV:   6    -0.158848735420E+02   -0.79839E-04   -0.79832E-04 71868   0.349E-01    0.607E+00
DAV:   7    -0.115517171239E+02    0.43332E+01   -0.76151E-01 62070   0.124E+01    0.411E+00
DAV:   8    -0.116418191329E+02   -0.90102E-01   -0.29687E-01 72993   0.553E+00    0.193E+00
DAV:   9    -0.116138669820E+02    0.27952E-01   -0.87754E-02 82262   0.281E+00    0.983E-01
DAV:  10    -0.116348087841E+02   -0.20942E-01   -0.29323E-02 63256   0.196E+00    0.320E-01
DAV:  11    -0.116356508221E+02   -0.84204E-03   -0.21245E-03 70067   0.524E-01    0.127E-01
DAV:  12    -0.116357506184E+02   -0.99796E-04   -0.32597E-04 62289   0.226E-01    0.687E-02
DAV:  13    -0.116358714025E+02   -0.12078E-03   -0.10593E-04 60684   0.107E-01    0.123E-02
DAV:  14    -0.116358758479E+02   -0.44454E-05   -0.63748E-06 76452   0.201E-02    0.783E-03
DAV:  15    -0.116358775286E+02   -0.16807E-05   -0.58867E-06 61994   0.245E-02    0.395E-03
DAV:  16    -0.116358774535E+02    0.75158E-07   -0.82432E-07 63200   0.829E-03
   1 F= -.11635877E+02 E0= -.11635877E+02  d E =-.857000E-19  mag=     2.0000

CrO2, as DFT relaxed it:
P42/mnm; a 4.392, b 4.392, c 2.910, α 90.0, β 90.0, γ 90.0
Cr 2b 0.000 0.000 0.500
O 4f 0.197 0.197 0.000
Cr has 6 O at 1.88–1.90 Å.

The relaxation of CrO2 on the coarser k-mesh, printed by the script:
step  energy/eV  volume/Å³  force/(eV/Å)  pressure/GPa  cycles
   1  -69.54626     56.649        0.0017        -2.257      20
   2  -69.55044     56.131        0.0031         0.035      12

VASP's OSZICAR for CrO2, on the final 11×8×8 k-mesh:
       N       E                     dE             d eps       ncg     rms          rms(c)
DAV:   1     0.904352912943E+03    0.90435E+03   -0.31812E+04 21640   0.225E+03
DAV:   2    -0.629179931890E+01   -0.91064E+03   -0.84141E+03 22504   0.107E+03
DAV:   3    -0.107431330067E+03   -0.10114E+03   -0.96073E+02 28320   0.374E+02
DAV:   4    -0.111060517385E+03   -0.36292E+01   -0.35512E+01 27848   0.713E+01
DAV:   5    -0.111149607857E+03   -0.89090E-01   -0.88353E-01 25576   0.108E+01
DAV:   6    -0.111155191897E+03   -0.55840E-02   -0.55676E-02 27328   0.263E+00    0.362E+01
DAV:   7    -0.716274795049E+02    0.39528E+02   -0.22968E+01 24208   0.122E+02    0.193E+01
DAV:   8    -0.705630622158E+02    0.10644E+01   -0.16121E+01 28016   0.104E+02    0.190E+01
DAV:   9    -0.696190111544E+02    0.94405E+00   -0.35367E+00 27000   0.705E+01    0.138E+01
DAV:  10    -0.700093136666E+02   -0.39030E+00   -0.10343E+00 27680   0.368E+01    0.785E+00
DAV:  11    -0.695833265322E+02    0.42599E+00   -0.43814E-01 24944   0.271E+01    0.236E+00
DAV:  12    -0.695573762033E+02    0.25950E-01   -0.15287E-01 27456   0.104E+01    0.636E-01
DAV:  13    -0.695558526529E+02    0.15236E-02   -0.10151E-02 27152   0.179E+00    0.379E-01
DAV:  14    -0.695538251982E+02    0.20275E-02   -0.39629E-03 27240   0.230E+00    0.993E-02
DAV:  15    -0.695538684105E+02   -0.43212E-04   -0.52770E-04 26760   0.456E-01    0.352E-02
DAV:  16    -0.695538877072E+02   -0.19297E-04   -0.43954E-05 25816   0.129E-01    0.236E-02
DAV:  17    -0.695538859091E+02    0.17981E-05   -0.96656E-06 16488   0.999E-02
   1 F= -.69553886E+02 E0= -.69551331E+02  d E =-.510987E-02  mag=     3.9998

The lowest states of the two searches for CeCr4Ag4O16, in the potential:
group   atoms  Å³/atom  meV/atom
P1         25    13.27       0.0
P-421c     50    12.91       1.4
P1         25    13.64       9.1
P1         25    13.54      11.6
P1         50    14.53      12.3
P1         50    14.52      13.1
C2         25    13.81      13.5
P1         25    13.82      13.7
P1         50    14.08      14.1
P1         25    14.27      14.3
P1         25    13.45      15.3
P1         50    13.56      15.9

The lowest of them:
P1; a 5.907, b 6.720, c 9.223, α 110.4, β 102.4, γ 93.1
Ce 0.995 0.358 0.819
Cr 0.516 0.386 0.020
Cr 0.890 0.918 0.982
Cr 0.378 0.272 0.540
Cr 0.773 0.813 0.491
Ag 0.397 0.956 0.145
Ag 0.287 0.806 0.708
Ag 0.870 0.246 0.378
Ag 0.178 0.636 0.280
O 0.373 0.193 0.854
O 0.307 0.551 0.053
O 0.971 0.153 0.971
O 0.002 0.935 0.165
O 0.591 0.294 0.161
O 0.605 0.868 0.940
O 0.751 0.498 0.993
O 0.999 0.723 0.856
O 0.209 0.418 0.657
O 0.934 0.618 0.432
O 0.292 0.023 0.498
O 0.674 0.902 0.348
O 0.668 0.335 0.633
O 0.556 0.723 0.543
O 0.323 0.312 0.374
O 0.940 0.020 0.651
Ce has 8 O at 2.22–2.55 Å; Cr has 4 O at 1.61–1.71 Å; Ag has 3 to 8 O at 2.24–2.81 Å.

The lowest states of the two searches for Ce2Cr5Ag2O20, in the potential:
group  atoms  Å³/atom  meV/atom
P1        29    14.87       0.0
P1        29    14.85       0.7
P1        29    15.36       3.0
P1        29    15.02       3.3
P1        29    14.68       7.1
P1        58    14.56       7.2
P1        58    15.18      14.0
P1        58    14.68      18.2
P1        58    15.08      18.3
P1        58    14.62      28.7
P1        58    14.37      28.7
P1        58    14.87      30.4

The lowest of them:
P1; a 6.650, b 8.630, c 8.731, α 110.6, β 106.0, γ 99.6
Ce 0.892 0.940 0.894
Ce 0.595 0.510 0.825
Cr 0.142 0.134 0.730
Cr 0.727 0.325 0.167
Cr 0.178 0.612 0.865
Cr 0.388 0.188 0.314
Cr 0.571 0.743 0.514
Ag 0.820 0.929 0.278
Ag 0.173 0.451 0.147
O 0.509 0.042 0.300
O 0.309 0.660 0.419
O 0.178 0.814 0.952
O 0.712 0.129 0.036
O 0.269 0.573 0.703
O 0.922 0.382 0.346
O 0.750 0.773 0.993
O 0.044 0.203 0.896
O 0.695 0.664 0.661
O 0.444 0.315 0.518
O 0.480 0.315 0.210
O 0.642 0.949 0.657
O 0.686 0.723 0.370
O 0.998 0.145 0.555
O 0.369 0.573 0.002
O 0.775 0.465 0.083
O 0.933 0.481 0.810
O 0.103 0.931 0.701
O 0.123 0.102 0.203
O 0.402 0.245 0.794
Ce has 8 O at 2.10–2.46 Å; Cr has 4 O at 1.58–1.78 Å; Ag has 5 O at 2.23–2.68 Å.

The lowest states of the two searches for CeCr5Ag6O20, in the potential:
group  atoms  Å³/atom  meV/atom
P1        64    13.69       0.0
P1        64    13.72       0.4
P1        64    13.74       0.5
P1        64    13.77       0.7
P1        64    13.77       1.2
P1        64    13.75       1.6
P1        32    13.87      11.9
P1        32    13.92      12.7
P1        32    13.62      12.9
P1        32    14.03      14.8
P1        64    13.96      15.0
P1        64    14.19      16.4

The lowest of them:
P1; a 6.910, b 10.427, c 13.413, α 69.7, β 76.0, γ 89.8
Ce 0.900 0.938 0.920
Ce 0.028 0.567 0.633
Cr 0.255 0.227 0.174
Cr 0.709 0.877 0.175
Cr 0.259 0.630 0.381
Cr 0.643 0.302 0.355
Cr 0.571 0.709 0.580
Cr 0.754 0.240 0.704
Cr 0.040 0.938 0.622
Cr 0.922 0.576 0.913
Cr 0.165 0.266 0.855
Cr 0.372 0.821 0.938
Ag 0.385 0.990 0.374
Ag 0.613 0.213 0.963
Ag 0.902 0.974 0.375
Ag 0.495 0.549 0.141
Ag 0.816 0.592 0.383
Ag 0.838 0.233 0.132
Ag 0.007 0.579 0.140
Ag 0.279 0.266 0.600
Ag 0.537 0.003 0.630
Ag 0.498 0.527 0.858
Ag 0.093 0.297 0.412
Ag 0.198 0.904 0.156
O 0.478 0.903 0.224
O 0.810 0.017 0.063
O 0.177 0.153 0.313
O 0.187 0.749 0.433
O 0.499 0.226 0.130
O 0.145 0.132 0.123
O 0.563 0.856 0.485
O 0.698 0.167 0.317
O 0.728 0.755 0.122
O 0.843 0.853 0.266
O 0.435 0.663 0.975
O 0.794 0.647 0.537
O 0.181 0.648 0.270
O 0.847 0.412 0.316
O 0.548 0.918 0.951
O 0.499 0.625 0.355
O 0.567 0.245 0.488
O 0.143 0.485 0.489
O 0.461 0.378 0.303
O 0.193 0.385 0.133
O 0.874 0.986 0.550
O 0.254 0.027 0.551
O 0.798 0.147 0.827
O 0.870 0.735 0.906
O 0.928 0.225 0.603
O 0.536 0.184 0.702
O 0.138 0.825 0.019
O 0.161 0.100 0.871
O 0.066 0.771 0.648
O 0.971 0.966 0.740
O 0.375 0.602 0.603
O 0.352 0.873 0.814
O 0.846 0.538 0.815
O 0.372 0.315 0.876
O 0.576 0.732 0.692
O 0.159 0.568 0.891
O 0.976 0.291 0.942
O 0.807 0.477 0.039
O 0.144 0.366 0.728
O 0.755 0.404 0.691
Ce has 8 O at 2.20–2.69 Å; Cr has 4 O at 1.60–1.72 Å; Ag has 4 to 6 O at 2.24–2.68 Å.

The lowest states of the two searches for CeCr4Ag2O15, in the potential:
group  atoms  Å³/atom  meV/atom
P1        44    13.69       0.0
P1        22    14.24       3.3
P1        44    14.35       5.1
P1        44    14.21       5.4
P1        44    15.00       5.6
P1        22    14.46       5.7
P1        44    14.43       6.9
P1        44    14.30       8.4
P1        44    14.38       8.4
P1        44    14.47       9.0
P1        44    13.92       9.8
P1        44    14.45      11.0

The lowest of them:
P1; a 6.738, b 9.726, c 9.738, α 89.3, β 85.4, γ 71.3
Ce 0.869 0.436 0.785
Ce 0.539 0.250 0.326
Cr 0.938 0.177 0.995
Cr 0.792 0.709 0.490
Cr 0.470 0.545 0.096
Cr 0.511 0.019 0.626
Cr 0.982 0.234 0.449
Cr 0.795 0.757 0.913
Cr 0.345 0.501 0.627
Cr 0.494 0.971 0.182
Ag 0.003 0.495 0.191
Ag 0.181 0.828 0.437
Ag 0.419 0.269 0.910
Ag 0.275 0.822 0.834
O 0.296 0.921 0.232
O 0.420 0.133 0.117
O 0.666 0.841 0.067
O 0.118 0.022 0.982
O 0.575 0.700 0.444
O 0.340 0.453 0.466
O 0.958 0.699 0.357
O 0.366 0.424 0.182
O 0.486 0.041 0.791
O 0.966 0.598 0.942
O 0.646 0.574 0.184
O 0.798 0.204 0.860
O 0.290 0.695 0.068
O 0.997 0.261 0.615
O 0.044 0.313 0.975
O 0.317 0.972 0.582
O 0.522 0.169 0.550
O 0.745 0.876 0.578
O 0.934 0.084 0.423
O 0.638 0.714 0.814
O 0.588 0.471 0.944
O 0.910 0.859 0.834
O 0.220 0.416 0.739
O 0.612 0.995 0.316
O 0.896 0.575 0.596
O 0.592 0.450 0.664
O 0.775 0.360 0.391
O 0.243 0.676 0.645
O 0.790 0.197 0.145
O 0.202 0.236 0.359
Ce has 8 or 9 O at 2.26–2.65 Å; Cr has 4 O at 1.59–1.77 Å; Ag has 5 or 6 O at 2.29–2.70 Å.

The lowest states of the two searches for CeCr2Ag2O9, in the potential:
group  atoms  Å³/atom  meV/atom
P-1       28    14.40       0.0
P-1       28    14.30       1.9
P-1       28    14.30       1.9
P-1       28    14.54       3.7
P-1       28    13.70       8.3
P1        28    13.87      12.8
P1        28    14.93      12.8
P1        28    14.92      12.8
P1        28    14.02      14.0
P1        28    13.33      14.4
P1        28    14.05      16.5
P21       28    13.64      17.2

The lowest of them:
P-1; a 7.239, b 7.288, c 8.941, α 74.3, β 68.9, γ 68.2
Ce 2i 0.240 0.420 0.037
Cr 2i 0.777 0.114 0.829
Cr 2i 0.561 0.721 0.670
Ag 2i 0.153 0.727 0.607
Ag 2i 0.755 0.796 0.254
O 2i 0.485 0.590 0.857
O 2i 0.481 0.802 0.127
O 2i 0.843 0.887 0.934
O 2i 0.758 0.764 0.693
O 2i 0.639 0.590 0.526
O 2i 0.891 0.490 0.154
O 2i 0.882 0.104 0.637
O 2i 0.633 0.079 0.357
O 2i 0.860 0.270 0.877
Ce has 8 O at 2.08–2.46 Å; Cr has 4 O at 1.62–1.69 Å; Ag has 5 or 6 O at 2.23–2.64 Å.

The lowest states of the two searches for Ce2Cr4Ag2O17, in the potential:
group  atoms  Å³/atom  meV/atom
P1        50    13.19       0.0
P-1       25    13.46       2.3
P1        50    13.08       4.3
P1        50    12.95       4.8
P1        50    13.46       4.8
P1        50    13.50       4.9
P1        50    13.07       4.9
P1        50    13.23       5.7
P-1       25    13.38       6.2
P-1       50    13.55       7.1
P1        25    13.55       7.4
P1        50    13.89       8.0

The lowest of them:
P1; a 9.354, b 9.606, c 9.822, α 91.3, β 117.2, γ 118.2
Ce 0.386 0.540 0.226
Ce 0.843 0.324 0.170
Ce 0.360 0.069 0.690
Ce 0.685 0.352 0.511
Cr 0.162 0.160 0.336
Cr 0.691 0.530 0.847
Cr 0.322 0.190 0.973
Cr 0.884 0.200 0.871
Cr 0.188 0.695 0.832
Cr 0.594 0.980 0.302
Cr 0.354 0.669 0.507
Cr 0.834 0.700 0.341
Ag 0.872 0.833 0.693
Ag 0.641 0.861 0.984
Ag 0.123 0.780 0.156
Ag 0.101 0.324 0.638
O 0.507 0.190 0.597
O 0.828 0.345 0.359
O 0.516 0.207 0.987
O 0.691 0.139 0.881
O 0.181 0.188 0.510
O 0.718 0.534 0.687
O 0.358 0.321 0.340
O 0.368 0.376 0.042
O 0.136 0.984 0.291
O 0.866 0.259 0.710
O 0.065 0.358 0.040
O 0.836 0.484 0.985
O 0.970 0.154 0.202
O 0.342 0.859 0.806
O 0.178 0.528 0.319
O 0.163 0.097 0.776
O 0.006 0.553 0.655
O 0.785 0.013 0.457
O 0.630 0.028 0.156
O 0.335 0.588 0.644
O 0.354 0.838 0.529
O 0.677 0.549 0.380
O 0.901 0.620 0.255
O 0.525 0.092 0.352
O 0.292 0.613 0.951
O 0.018 0.850 0.508
O 0.740 0.710 0.924
O 0.910 0.047 0.867
O 0.474 0.385 0.789
O 0.257 0.074 0.072
O 0.545 0.698 0.507
O 0.688 0.750 0.217
O 0.408 0.779 0.235
O 0.099 0.759 0.907
Ce has 8 or 9 O at 1.94–2.67 Å; Cr has 4 O at 1.58–1.73 Å; Ag has 4 to 6 O at 2.24–2.75 Å.

The lowest states of the two searches for CeCr3AgO12, in the potential:
group  atoms  Å³/atom  meV/atom
P1        34    13.88       0.0
P1        34    13.52       3.5
P1        34    14.23       4.6
P1        34    14.28       8.2
P1        34    14.05       8.3
P1        34    13.14       9.4
P1        34    14.67       9.7
P1        34    14.61      11.1
P1        34    14.13      11.5
P1        34    13.95      12.8
P1        34    14.69      14.5
P1        34    14.16      15.3

The lowest of them:
P1; a 6.859, b 7.030, c 10.619, α 75.7, β 76.5, γ 75.4
Ce 0.923 0.417 0.931
Ce 0.743 0.193 0.513
Cr 0.056 0.940 0.779
Cr 0.469 0.189 0.913
Cr 0.751 0.624 0.666
Cr 0.689 0.128 0.190
Cr 0.306 0.200 0.403
Cr 0.759 0.630 0.183
Ag 0.314 0.631 0.575
Ag 0.331 0.654 0.998
O 0.925 0.772 0.874
O 0.993 0.011 0.630
O 0.294 0.832 0.760
O 0.670 0.503 0.577
O 0.020 0.142 0.845
O 0.644 0.564 0.823
O 0.387 0.988 0.985
O 0.631 0.222 0.002
O 0.586 0.173 0.763
O 0.685 0.863 0.611
O 0.263 0.388 0.908
O 0.996 0.545 0.673
O 0.749 0.080 0.359
O 0.915 0.206 0.118
O 0.117 0.717 0.352
O 0.646 0.578 0.077
O 0.199 0.809 0.249
O 0.693 0.497 0.328
O 0.346 0.960 0.440
O 0.388 0.289 0.510
O 0.433 0.274 0.243
O 0.682 0.878 0.187
O 0.061 0.293 0.407
O 0.002 0.569 0.127
Ce has 8 O at 1.98–2.63 Å; Cr has 4 or 5 O at 1.60–2.04 Å, not counting any longer bonds; Ag has 5 or 6 O at 2.34–2.65 Å; O–O contacts of 1.21 Å.

The lowest of them:
P1; a 6.918, b 7.151, c 9.352, α 101.1, β 98.5, γ 96.2
Ce 0.109 0.229 0.682
Ce 0.592 0.741 0.179
Cr 0.138 0.860 0.342
Cr 0.824 0.275 0.295
Cr 0.708 0.796 0.598
Cr 0.645 0.353 0.850
Cr 0.337 0.771 0.794
Cr 0.148 0.368 0.092
O 0.194 0.564 0.759
O 0.854 0.642 0.587
O 0.838 0.009 0.669
O 0.029 0.536 0.061
O 0.901 0.281 0.470
O 0.181 0.061 0.475
O 0.903 0.840 0.248
O 0.154 0.680 0.417
O 0.835 0.382 0.768
O 0.222 0.927 0.726
O 0.592 0.794 0.432
O 0.647 0.099 0.226
O 0.026 0.239 0.202
O 0.371 0.467 0.176
O 0.545 0.731 0.714
O 0.409 0.848 0.970
O 0.631 0.557 0.977
O 0.434 0.296 0.725
O 0.669 0.182 0.935
O 0.300 0.863 0.231
O 0.753 0.477 0.274
O 0.158 0.229 0.930
Ce has 8 O at 2.15–2.53 Å; Cr has 4 O at 1.57–1.77 Å.

The lowest states of the two searches for CeCr5AgO16, in the potential:
group  atoms  Å³/atom  meV/atom
P2        23    13.51       0.0
P1        46    13.92       9.5
P1        23    13.44      10.1
P1        46    14.09      10.3
P1        46    14.23      10.8
P1        23    14.50      11.3
P1        23    14.54      11.3
P1        23    14.54      11.3
P1        23    14.56      11.3
P1        46    14.35      11.7
P1        46    14.30      12.9
P1        46    14.08      13.8

The lowest of them:
P2; a 7.022, b 5.490, c 8.067, α 90.0, β 92.8, γ 90.0
Ce 1a 0.000 0.913 0.000
Cr 1d 0.500 0.512 0.500
Cr 2e 0.289 0.015 0.640
Cr 2e 0.258 0.482 0.130
Ag 1b 0.000 0.514 0.500
O 2e 0.464 0.012 0.768
O 2e 0.218 0.198 0.062
O 2e 0.723 0.672 0.025
O 2e 0.299 0.758 0.523
O 2e 0.445 0.501 0.260
O 2e 0.300 0.267 0.520
O 2e 0.086 0.024 0.741
O 2e 0.065 0.585 0.212
Ce has 8 O at 2.23–2.51 Å; Cr has 4 or 6 O at 1.57–1.97 Å, not counting any longer bonds; Ag has 6 O at 2.42–2.50 Å.

The lowest states of the two searches for CeCr3Ag2O12, in the potential:
group  atoms  Å³/atom  meV/atom
P-1       36    12.40       0.0
P-1       36    12.40       0.0
P-1       36    12.36       2.5
P-1       36    12.35       2.5
P-1       36    14.01       2.9
C2        36    13.83       5.5
C2        36    13.83       5.5
C2        36    13.83       5.5
Imma      36    13.83       5.6
Imma      36    13.83       5.6
P-1       36    12.43       5.7
P-1       36    13.60       8.7

The lowest of them:
P-1; a 6.825, b 7.135, c 9.935, α 110.9, β 98.2, γ 90.2
Ce 2i 0.418 0.458 0.671
Cr 2i 0.430 0.951 0.658
Cr 2i 0.257 0.373 0.995
Cr 2i 0.082 0.306 0.338
Ag 2i 0.246 0.875 0.999
Ag 2i 0.075 0.792 0.329
O 2i 0.655 0.037 0.727
O 2i 0.697 0.480 0.822
O 2i 0.027 0.293 0.938
O 2i 0.923 0.830 0.832
O 2i 0.075 0.510 0.652
O 2i 0.319 0.508 0.898
O 2i 0.612 0.822 0.028
O 2i 0.370 0.798 0.744
O 2i 0.318 0.414 0.424
O 2i 0.413 0.808 0.483
O 2i 0.708 0.851 0.329
O 2i 0.985 0.838 0.581
Ce has 8 O at 2.22–2.47 Å; Cr has 4 O at 1.61–1.75 Å; Ag has 8 O at 2.44–2.66 Å.
